# A search for the first reaction for S9: Rb3Er2Cl3O12

Its self-consistent runs, the preliminary ones and those for corrections included. Energies and band edges depend on the cutoff and k-points, and different programs and functionals share no zero
| Program | Functional | Cutoff (eV) | Cell | Å³/atom | k-points | Energy (eV) | Pressure (GPa) | Largest force (eV/Å) |
| --- | --- | --- | --- | --- | --- | --- | --- | --- |
| VASP | r2scan+rvv10 (spin) | 500 | Rb1Cl1 | 30.487 | 10 | −26.13066 |  | 0.0000 |
| VASP | r2scan+rvv10 | 600 | Rb1Cl1 | 29.433 | 8 | −26.13738 | 0.025 | 0.0000 |
| VASP | r2scan+rvv10 | 600 | Rb1Cl1 | 29.433 | 28 | −26.13756 | 0.069 | 0.0000 |
| VASP | r2scan+rvv10 (spin) | 500 | Rb4Cl4O16 | 16.936 | 6 | −197.04025 |  | 0.1955 |
| VASP | r2scan+rvv10 | 600 | Rb4Cl4O16 | 15.937 | 6 | −197.30579 | −0.002 | 0.0262 |
| VASP | r2scan+rvv10 | 600 | Rb4Cl4O16 | 15.937 | 18 | −197.30600 | −0.077 | 0.0265 |
| VASP | r2scan+rvv10 (spin) | 500 | O8 | 12.975 | 12 | −45.84282 |  | 0.6843 |
| VASP | r2scan+rvv10 (spin) | 600 | O8 | 16.454 | 12 | −46.56325 | 0.070 | 0.0352 |
| VASP | r2scan+rvv10 (spin) | 600 | O8 | 16.393 | 9 | −46.56359 | 0.007 | 0.0042 |
| VASP | r2scan+rvv10 | 500 | O8 | 16.393 | 9 | −40.87265 |  | 0.2181 |
| VASP | r2scan+rvv10 (spin) | 500 | O8 | 16.393 | 9 | −46.54343 |  | 0.1065 |
| VASP | r2scan+rvv10 (spin) | 500 | O8 | 16.393 | 9 | −46.54144 |  | 0.0978 |
| VASP | r2scan+rvv10 (spin) | 500 | O16 | 16.393 | 9 | −93.06973 |  | 0.0946 |
| VASP | r2scan+rvv10 (spin) | 500 | O16 | 16.393 | 10 | −93.08538 |  | 0.0902 |
| VASP | r2scan+rvv10 (spin) | 600 | O8 | 16.393 | 26 | −46.56325 | −0.108 | 0.0045 |
| VASP | r2scan+rvv10 (spin) | 500 | O8 | 12.975 | 24 | −45.84319 |  | 0.6848 |
| VASP | r2scan+rvv10 (spin) | 500 | O8 | 12.975 | 24 | −46.15198 |  | 0.6853 |
| VASP | r2scan+rvv10 (spin) | 500 | O16 | 12.975 | 22 | −92.15458 |  | 0.7489 |
| VASP | r2scan+rvv10 (spin) | 500 | Rb1Cl1 | 36.084 | 8 | −26.12473 |  | 0.0000 |
| VASP | r2scan+rvv10 | 600 | Rb1Cl1 | 35.163 | 8 | −26.12952 | 0.007 | 0.0000 |
| VASP | r2scan+rvv10 | 600 | Rb1Cl1 | 35.163 | 20 | −26.12961 | 0.046 | 0.0000 |
| VASP | r2scan+rvv10 | 600 | C1O2 | 650.000 | 1 | −25.19197 | −0.000 | 0.0064 |
| VASP | r2scan+rvv10 | 600 | C1O2 | 650.000 | 1 | −25.19195 | −0.000 | 0.0064 |
| VASP | r2scan+rvv10 (spin) | 500 | C4O8 | 17.268 | 4 | −101.83379 |  | 0.3835 |
| VASP | r2scan+rvv10 | 600 | C4O8 | 13.412 | 4 | −102.13509 | −0.075 | 0.0238 |
| VASP | r2scan+rvv10 | 600 | C4O8 | 13.446 | 4 | −102.13466 | −0.008 | 0.0006 |
| VASP | r2scan+rvv10 | 600 | C4O8 | 13.446 | 15 | −102.13500 | −0.185 | 0.0004 |
| VASP | r2scan+rvv10 (spin) | 500 | C4O8 | 14.733 | 6 | −102.00402 |  | 0.3249 |
| VASP | r2scan+rvv10 | 600 | C4O8 | 13.441 | 4 | −102.13432 | −0.039 | 0.0099 |
| VASP | r2scan+rvv10 | 600 | C4O8 | 13.441 | 15 | −102.13514 | −0.208 | 0.0097 |
| VASP | r2scan+rvv10 (spin) | 500 | C2O4 | 14.759 | 18 | −50.96311 |  | 0.3321 |
| VASP | r2scan+rvv10 | 600 | C2O4 | 13.429 | 15 | −51.01568 | −0.078 | 0.0307 |
| VASP | r2scan+rvv10 | 600 | C2O4 | 13.429 | 60 | −51.01582 | −0.233 | 0.0301 |
| VASP | r2scan+rvv10 (spin, 4f in the core) | 500 | Er4C2O10 | 11.721 | 12 | −262.32525 |  | 0.0748 |
| VASP | r2scan+rvv10 (4f in the core) | 600 | Er4C2O10 | 11.582 | 9 | −262.36405 | 0.073 | 0.0065 |
| VASP | r2scan+rvv10 (4f in the core) | 600 | Er4C2O10 | 11.582 | 34 | −262.36422 | 0.039 | 0.0051 |
| VASP | r2scan+rvv10 (spin, 4f in the core) | 500 | Er4C2O10 | 11.716 | 12 | −262.27553 |  | 0.1030 |
| VASP | r2scan+rvv10 (4f in the core) | 600 | Er4C2O10 | 11.585 | 9 | −262.32211 | 0.083 | 0.0093 |
| VASP | r2scan+rvv10 (4f in the core) | 600 | Er4C2O10 | 11.585 | 34 | −262.32217 | 0.052 | 0.0095 |
